# A shear to the peak of the stress for S1: RbYbAu3

Its self-consistent runs, the preliminary ones and those for corrections included. Energies and band edges depend on the cutoff and k-points, and different programs and functionals share no zero
| Program | Functional | Cutoff (eV) | Cell | Å³/atom | k-points | Energy (eV) | Pressure (GPa) | Largest force (eV/Å) |
| --- | --- | --- | --- | --- | --- | --- | --- | --- |
| Our DFT code | r2scan+rvv10 | 500 | Rb2Yb2Au6 | 25.342 | 36 | −113127.60247 | −0.014 | 0.0093 |
| Our DFT code | r2scan+rvv10 | 500 | Rb2Yb2Au6 | 25.342 | 80 | −113127.60184 | −0.007 | 0.0286 |
| Our DFT code | r2scan+rvv10 | 500 | Rb2Yb2Au6 | 25.342 | 84 | −113127.60306 | −0.015 | 0.0009 |
| Our DFT code | r2scan+rvv10 | 500 | Rb2Yb2Au6 | 25.596 | 84 | −113127.59409 | −0.649 | 0.0003 |
| Our DFT code | r2scan+rvv10 | 500 | Rb2Yb2Au6 | 25.596 | 84 | −113127.59401 | −0.657 | 0.0004 |
| Our DFT code | r2scan+rvv10 | 500 | Rb2Yb2Au6 | 25.596 | 84 | −113127.59917 | −0.407 | 0.0001 |
| Our DFT code | r2scan+rvv10 | 500 | Rb2Yb2Au6 | 25.351 | 84 | −113127.60317 | 0.001 | 0.0008 |
| Our DFT code | r2scan+rvv10 | 500 | Rb2Yb2Au6 | 25.377 | 84 | −113127.58954 | 0.052 | 0.0008 |
| Our DFT code | r2scan+rvv10 | 500 | Rb2Yb2Au6 | 25.343 | 84 | −113127.59098 | −0.010 | 0.0011 |
| Our DFT code | r2scan+rvv10 | 500 | Rb2Yb2Au6 | 25.338 | 84 | −113127.59100 | −0.000 | 0.0015 |
| Our DFT code | r2scan+rvv10 | 500 | Rb2Yb2Au6 | 25.321 | 84 | −113127.55077 | 0.006 | 0.0008 |
| Our DFT code | r2scan+rvv10 | 500 | Rb2Yb2Au6 | 25.310 | 84 | −113127.55082 | 0.002 | 0.0005 |
| Our DFT code | r2scan+rvv10 | 500 | Rb2Yb2Au6 | 25.282 | 84 | −113127.48142 | 0.047 | 0.0001 |
| Our DFT code | r2scan+rvv10 | 500 | Rb2Yb2Au6 | 25.297 | 84 | −113127.48138 | −0.002 | 0.0009 |
| Our DFT code | r2scan+rvv10 | 500 | Rb2Yb2Au6 | 25.282 | 84 | −113127.38521 | 0.099 | 0.0016 |
| Our DFT code | r2scan+rvv10 | 500 | Rb2Yb2Au6 | 25.328 | 84 | −113127.38511 | −0.001 | 0.0010 |
| Our DFT code | r2scan+rvv10 | 500 | Rb2Yb2Au6 | 25.360 | 84 | −113127.28475 | 0.159 | 0.0006 |
| Our DFT code | r2scan+rvv10 | 500 | Rb2Yb2Au6 | 25.441 | 84 | −113127.28475 | 0.006 | 0.0022 |
| Our DFT code | r2scan+rvv10 | 500 | Rb2Yb2Au6 | 25.444 | 84 | −113127.28469 | 0.001 | 0.0016 |
